# Thermal conductivity of the lattice: SrVPo3, polymorph S29

The nominal charges in SrVPo3 are Sr +2, V +4 and Po -2.

Thermal conductivity of the lattice of polymorph S29, from three-phonon and isotope scattering in PET-MAD (phono3py, relaxation times, with the terms between branches)
| T (K) | Mean over directions (W/(m K)) | Share from coherence between branches |
| --- | --- | --- |
| 100 | 0.558 | 37% |
| 200 | 0.401 | 57% |
| 300 | 0.343 | 67% |
| 600 | 0.276 | 79% |
| 900 | 0.249 | 85% |

At 300 K, in W/(m K)
| Mean | Error bar | Along a | Along b | Along c | Mean with 30 nm grains |
| --- | --- | --- | --- | --- | --- |
| 0.34 | ±0.05 | 0.439 | 0.440 | 0.170 | 0.320 |

Sources of the error bar of S29, added in quadrature
| Source | Arithmetic | Change (W/(m K)) |
| --- | --- | --- |
| Mesh, carried on to an endless one | (0.343 − 0.329)/(∛(72/24) − 1) | 0.032 |
| Range of the constants | 0.372 − 0.329 | 0.043 |

Diffusivity κ/C and effusivity √(κC) of S29, from the mean conductivity and the harmonic heat capacity
| T (K) | κ (W/(m K)) | C (MJ/(m³ K)) | Diffusivity (mm²/s) | Effusivity (W √s/(m² K)) |
| --- | --- | --- | --- | --- |
| 100 | 0.558 | 1.06 | 0.526 | 770 |
| 300 | 0.343 | 1.24 | 0.277 | 650 |
| 600 | 0.276 | 1.26 | 0.219 | 590 |

The modes of S29 at 300 K, with medians weighted by the heat carried as particles
| Median frequency (THz) | Speed (km/s) | Lifetime (ps) | Mean free path (nm) |
| --- | --- | --- | --- |
| 0.4 | 1.23 | 2.0 | 6.0 |

Anharmonicity of S29
| T (K) | Width ÷ frequency, capped at 100%, mean by heat capacity | Heat capacity in overdamped modes | Anharmonic share of the rms force |
| --- | --- | --- | --- |
| 100 | 2.0% | 0.0% | 21% |
| 300 | 6.0% | 0.0% | 34% |
| 600 | 12.0% | 0.0% | 44% |

Limits and warnings
The bar is the mean's alone, and covers the mesh and the range of the third-order constants, but those constants weren't tested against DFT for S29. It doesn't cover the harmonic supercell's size, four-phonon scattering, the shift of frequencies with temperature or defects, which may matter more.
This is the lattice's part alone. If it is a metal, as in the DFT that relaxed it, the electrons carry heat too and scatter the phonons, and both are left out.
For these phonons DFT's structure of S29 was relaxed afresh in PET-MAD, which changed it by −0.5% in volume and up to 0.40 Å in an atom's place. The phonons are those of the result, which can differ from the search's structure too.
With the force constants interpolated between the supercell's own wave vectors, S29 has imaginary modes down to 0.41i THz, which are left out of any sum that meets them. At q = (0, 1/2, 1/2) in the conventional cell's reciprocal axes, interpolation gives 0.41i THz, and a supercell that holds that wave vector gives 0.52 THz. So that mode is an artefact of the interpolation. False softness tends to overstate the atoms' thermal motion, and makes other values that hang on the lowest modes less sure.
The potential has no spins, so magnetic order, its heat capacity and its coupling to the lattice are left out.
In S29 44% of the rms force at 600 K isn't harmonic, so its values at that temperature and above are rough.
For V in S29 42% of the rms force isn't harmonic at 300 K, so that element's motion is rough from there.
No separate long-range electric term is added to the phonons, so the splitting of longitudinal from transverse optical modes is missing at Γ and rough near it.
The values are for a perfect crystal, and assume that the phase survives at each temperature.

Potential
The potential here is PET-MAD (pet-mad-s v1.6.0), an open one that learned r²SCAN and covers these elements. It has no spin–orbit coupling, and no bar covers that. Po is given a mass of 208.98, and the heat and damage of radioactive decay are left out.

Wall time and hardware
The test of anharmonicity, the third-order constants and phono3py's three runs, in PET-MAD, for S29 (60 atoms in the cell): 4,612 s on 60 CPU cores, of which the potential used 32.


